# Phonons of F2-1 in DFT: Y2Si3Se3F30

Calculated with VASP (r²SCAN+rVV10) and phonopy.

## The displacements

| Run | Atom | Displacement (Å) | Energy above the undisplaced cell (meV) | Restoring force over displacement (eV/Å²) | Electronic steps |
| --- | --- | --- | --- | --- | --- |
| 1 | F 1 | 0.0108 −0.0168 −0.0000 | 1.75 | 8.877 | 14 |
| 2 | F 1 | 0.0141 0.0142 −0.0000 | 1.00 | 4.983 | 14 |
| 3 | F 1 | 0.0012 0.0047 0.0194 | 1.05 | 5.438 | 14 |
| 4 | F 3 | 0.0108 −0.0168 −0.0000 | 2.49 | 12.306 | 14 |
| 5 | F 3 | 0.0141 0.0142 −0.0000 | 2.40 | 11.898 | 14 |
| 6 | F 3 | 0.0012 0.0047 0.0194 | 2.22 | 10.559 | 14 |
| 7 | F 5 | 0.0108 −0.0168 −0.0000 | 3.63 | 17.248 | 14 |
| 8 | F 5 | 0.0141 0.0142 −0.0000 | 0.76 | 3.173 | 14 |
| 9 | F 5 | 0.0012 0.0047 0.0194 | 2.51 | 12.339 | 14 |
| 10 | F 7 | 0.0108 −0.0168 −0.0000 | 1.40 | 7.644 | 14 |
| 11 | F 7 | 0.0141 0.0142 −0.0000 | 1.48 | 7.683 | 14 |
| 12 | F 7 | 0.0012 0.0047 0.0194 | 4.48 | 22.286 | 14 |
| 13 | F 9 | 0.0108 −0.0168 −0.0000 | 1.50 | 6.222 | 14 |
| 14 | F 9 | 0.0141 0.0142 −0.0000 | 1.41 | 6.798 | 14 |
| 15 | F 9 | 0.0012 0.0047 0.0194 | 5.63 | 30.755 | 14 |
| 16 | F 11 | 0.0108 −0.0168 −0.0000 | 2.24 | 11.479 | 14 |
| 17 | F 11 | 0.0141 0.0142 −0.0000 | 2.71 | 13.645 | 14 |
| 18 | F 11 | 0.0012 0.0047 0.0194 | 1.80 | 8.423 | 14 |
| 19 | F 13 | 0.0108 −0.0168 −0.0000 | 4.65 | 23.606 | 14 |
| 20 | F 13 | 0.0141 0.0142 −0.0000 | 1.56 | 7.527 | 14 |
| 21 | F 13 | 0.0012 0.0047 0.0194 | 1.02 | 4.819 | 14 |
| 22 | F 15 | 0.0108 −0.0168 −0.0000 | 2.33 | 11.946 | 14 |
| 23 | F 15 | 0.0141 0.0142 −0.0000 | 2.21 | 11.243 | 14 |
| 24 | F 15 | 0.0012 0.0047 0.0194 | 1.99 | 10.359 | 14 |
| 25 | F 17 | 0.0108 −0.0168 −0.0000 | 3.66 | 18.296 | 14 |
| 26 | F 17 | 0.0141 0.0142 −0.0000 | 2.18 | 11.244 | 14 |
| 27 | F 17 | 0.0012 0.0047 0.0194 | 0.83 | 4.558 | 14 |
| 28 | F 19 | 0.0108 −0.0168 −0.0000 | 1.18 | 6.737 | 14 |
| 29 | F 19 | 0.0141 0.0142 −0.0000 | 3.13 | 15.133 | 14 |
| 30 | F 19 | 0.0012 0.0047 0.0194 | 4.30 | 21.363 | 14 |
| 31 | F 21 | 0.0108 −0.0168 −0.0000 | 1.34 | 6.891 | 14 |
| 32 | F 21 | 0.0141 0.0142 −0.0000 | 1.34 | 6.941 | 14 |
| 33 | F 21 | 0.0012 0.0047 0.0194 | 4.53 | 22.647 | 14 |
| 34 | F 23 | 0.0108 −0.0168 −0.0000 | 1.00 | 4.384 | 14 |
| 35 | F 23 | 0.0141 0.0142 −0.0000 | 8.25 | 43.058 | 14 |
| 36 | F 23 | 0.0012 0.0047 0.0194 | 0.86 | 3.959 | 14 |
| 37 | F 25 | 0.0108 −0.0168 −0.0000 | 0.65 | 4.133 | 14 |
| 38 | F 25 | 0.0141 0.0142 −0.0000 | 1.39 | 6.235 | 14 |
| 39 | F 25 | 0.0012 0.0047 0.0194 | 2.03 | 8.986 | 14 |
| 40 | F 27 | 0.0108 −0.0168 −0.0000 | 3.35 | 16.630 | 14 |
| 41 | F 27 | 0.0141 0.0142 −0.0000 | 3.35 | 16.692 | 14 |
| 42 | F 27 | 0.0012 0.0047 0.0194 | 1.21 | 5.827 | 14 |
| 43 | F 29 | 0.0108 −0.0168 −0.0000 | 2.64 | 13.854 | 14 |
| 44 | F 29 | 0.0141 0.0142 −0.0000 | 1.77 | 8.587 | 14 |
| 45 | F 29 | 0.0012 0.0047 0.0194 | 3.80 | 18.962 | 14 |
| 46 | F 31 | 0.0108 −0.0168 −0.0000 | 2.18 | 10.007 | 14 |
| 47 | F 31 | 0.0141 0.0142 −0.0000 | 2.51 | 13.132 | 14 |
| 48 | F 31 | 0.0012 0.0047 0.0194 | 1.83 | 11.629 | 14 |
| 49 | F 33 | 0.0108 −0.0168 −0.0000 | 0.81 | 4.635 | 14 |
| 50 | F 33 | 0.0141 0.0142 −0.0000 | 5.24 | 24.899 | 14 |
| 51 | F 33 | 0.0012 0.0047 0.0194 | 1.77 | 9.389 | 14 |
| 52 | F 35 | 0.0108 −0.0168 −0.0000 | 2.11 | 10.583 | 14 |
| 53 | F 35 | 0.0141 0.0142 −0.0000 | 0.70 | 3.811 | 14 |
| 54 | F 35 | 0.0012 0.0047 0.0194 | 1.16 | 6.429 | 14 |
| 55 | F 37 | 0.0108 −0.0168 −0.0000 | 2.35 | 11.043 | 14 |
| 56 | F 37 | 0.0141 0.0142 −0.0000 | 1.84 | 9.170 | 14 |
| 57 | F 37 | 0.0012 0.0047 0.0194 | 2.59 | 12.313 | 14 |
| 58 | F 39 | 0.0108 −0.0168 −0.0000 | 1.98 | 9.903 | 14 |
| 59 | F 39 | 0.0141 0.0142 −0.0000 | 2.03 | 10.860 | 14 |
| 60 | F 39 | 0.0012 0.0047 0.0194 | 3.94 | 19.110 | 14 |
| 61 | F 41 | 0.0108 −0.0168 −0.0000 | 2.13 | 10.829 | 14 |
| 62 | F 41 | 0.0141 0.0142 −0.0000 | 2.93 | 14.545 | 14 |
| 63 | F 41 | 0.0012 0.0047 0.0194 | 1.80 | 8.824 | 14 |
| 64 | F 43 | 0.0108 −0.0168 −0.0000 | 2.71 | 13.726 | 14 |
| 65 | F 43 | 0.0141 0.0142 −0.0000 | 3.36 | 16.857 | 14 |
| 66 | F 43 | 0.0012 0.0047 0.0194 | 1.46 | 7.378 | 14 |
| 67 | F 45 | 0.0108 −0.0168 −0.0000 | 3.68 | 18.374 | 14 |
| 68 | F 45 | 0.0141 0.0142 −0.0000 | 3.14 | 15.725 | 14 |
| 69 | F 45 | 0.0012 0.0047 0.0194 | 1.14 | 5.547 | 14 |
| 70 | F 47 | 0.0108 −0.0168 −0.0000 | 2.71 | 13.639 | 14 |
| 71 | F 47 | 0.0141 0.0142 −0.0000 | 2.99 | 15.041 | 14 |
| 72 | F 47 | 0.0012 0.0047 0.0194 | 1.52 | 6.925 | 14 |
| 73 | F 49 | 0.0108 −0.0168 −0.0000 | 1.93 | 9.617 | 14 |
| 74 | F 49 | 0.0141 0.0142 −0.0000 | 0.98 | 4.754 | 14 |
| 75 | F 49 | 0.0012 0.0047 0.0194 | 1.57 | 7.257 | 14 |
| 76 | F 51 | 0.0108 −0.0168 −0.0000 | 1.66 | 8.218 | 14 |
| 77 | F 51 | 0.0141 0.0142 −0.0000 | 1.55 | 7.499 | 14 |
| 78 | F 51 | 0.0012 0.0047 0.0194 | 3.74 | 18.593 | 14 |
| 79 | F 53 | 0.0108 −0.0168 −0.0000 | 0.79 | 3.750 | 14 |
| 80 | F 53 | 0.0141 0.0142 −0.0000 | 1.33 | 6.865 | 14 |
| 81 | F 53 | 0.0012 0.0047 0.0194 | 1.10 | 5.498 | 14 |
| 82 | F 55 | 0.0108 −0.0168 −0.0000 | 1.36 | 7.000 | 14 |
| 83 | F 55 | 0.0141 0.0142 −0.0000 | 2.29 | 10.933 | 14 |
| 84 | F 55 | 0.0012 0.0047 0.0194 | 1.94 | 8.982 | 14 |
| 85 | F 57 | 0.0108 −0.0168 −0.0000 | 1.57 | 7.578 | 14 |
| 86 | F 57 | 0.0141 0.0142 −0.0000 | 1.30 | 6.218 | 14 |
| 87 | F 57 | 0.0012 0.0047 0.0194 | 4.13 | 20.958 | 14 |
| 88 | F 59 | 0.0108 −0.0168 −0.0000 | 7.02 | 37.748 | 14 |
| 89 | F 59 | 0.0141 0.0142 −0.0000 | 1.83 | 8.474 | 14 |
| 90 | F 59 | 0.0012 0.0047 0.0194 | 1.57 | 7.486 | 14 |
| 91 | Si 61 | 0.0108 −0.0168 −0.0000 | 7.53 | 37.837 | 14 |
| 92 | Si 61 | 0.0141 0.0142 −0.0000 | 7.61 | 37.975 | 14 |
| 93 | Si 61 | 0.0012 0.0047 0.0194 | 8.39 | 41.454 | 14 |
| 94 | Si 63 | 0.0108 −0.0168 −0.0000 | 7.56 | 37.872 | 14 |
| 95 | Si 63 | 0.0141 0.0142 −0.0000 | 7.48 | 37.375 | 14 |
| 96 | Si 63 | 0.0012 0.0047 0.0194 | 7.92 | 40.055 | 14 |
| 97 | Si 65 | 0.0108 −0.0168 −0.0000 | 10.87 | 51.851 | 14 |
| 98 | Si 65 | 0.0141 0.0142 −0.0000 | 11.13 | 55.498 | 14 |
| 99 | Si 65 | 0.0012 0.0047 0.0194 | 11.00 | 53.450 | 14 |
| 100 | Se 67 | 0.0108 −0.0168 −0.0000 | 7.21 | 35.367 | 14 |
| 101 | Se 67 | 0.0141 0.0142 −0.0000 | 6.40 | 33.408 | 14 |
| 102 | Se 67 | 0.0012 0.0047 0.0194 | 6.65 | 33.577 | 14 |
| 103 | Se 69 | 0.0108 −0.0168 −0.0000 | 6.37 | 33.529 | 14 |
| 104 | Se 69 | 0.0141 0.0142 −0.0000 | 6.26 | 32.867 | 14 |
| 105 | Se 69 | 0.0012 0.0047 0.0194 | 7.04 | 35.525 | 14 |
| 106 | Se 71 | 0.0108 −0.0168 −0.0000 | 7.08 | 35.577 | 14 |
| 107 | Se 71 | 0.0141 0.0142 −0.0000 | 7.38 | 35.708 | 14 |
| 108 | Se 71 | 0.0012 0.0047 0.0194 | 7.64 | 36.510 | 14 |
| 109 | Y 73 | 0.0108 −0.0168 −0.0000 | 3.80 | 19.604 | 14 |
| 110 | Y 73 | 0.0141 0.0142 −0.0000 | 2.82 | 13.996 | 14 |
| 111 | Y 73 | 0.0012 0.0047 0.0194 | 3.30 | 15.955 | 14 |
| 112 | Y 75 | 0.0108 −0.0168 −0.0000 | 3.62 | 17.642 | 14 |
| 113 | Y 75 | 0.0141 0.0142 −0.0000 | 2.93 | 14.530 | 14 |
| 114 | Y 75 | 0.0012 0.0047 0.0194 | 2.44 | 12.715 | 14 |
| 115 | F 1 | −0.0108 0.0168 0.0000 | 1.70 | 8.443 | 14 |
| 116 | F 1 | −0.0141 −0.0142 0.0000 | 1.04 | 5.170 | 14 |
| 117 | F 1 | −0.0012 −0.0047 −0.0194 | 1.15 | 5.481 | 14 |
| 118 | F 3 | −0.0108 0.0168 0.0000 | 2.36 | 11.912 | 14 |
| 119 | F 3 | −0.0141 −0.0142 0.0000 | 2.23 | 11.351 | 14 |
| 120 | F 3 | −0.0012 −0.0047 −0.0194 | 1.93 | 10.253 | 14 |
| 121 | F 5 | −0.0108 0.0168 0.0000 | 3.60 | 18.804 | 14 |
| 122 | F 5 | −0.0141 −0.0142 0.0000 | 0.56 | 3.277 | 14 |
| 123 | F 5 | −0.0012 −0.0047 −0.0194 | 2.33 | 11.749 | 14 |
| 124 | F 7 | −0.0108 0.0168 0.0000 | 1.60 | 7.589 | 14 |
| 125 | F 7 | −0.0141 −0.0142 0.0000 | 1.60 | 7.688 | 14 |
| 126 | F 7 | −0.0012 −0.0047 −0.0194 | 4.05 | 20.354 | 14 |
| 127 | F 9 | −0.0108 0.0168 0.0000 | 0.96 | 6.054 | 14 |
| 128 | F 9 | −0.0141 −0.0142 0.0000 | 1.27 | 6.627 | 14 |
| 129 | F 9 | −0.0012 −0.0047 −0.0194 | 6.16 | 28.282 | 14 |
| 130 | F 11 | −0.0108 0.0168 0.0000 | 2.27 | 11.067 | 14 |
| 131 | F 11 | −0.0141 −0.0142 0.0000 | 2.67 | 13.242 | 14 |
| 132 | F 11 | −0.0012 −0.0047 −0.0194 | 1.54 | 8.441 | 14 |
| 133 | F 13 | −0.0108 0.0168 0.0000 | 4.30 | 21.713 | 14 |
| 134 | F 13 | −0.0141 −0.0142 0.0000 | 1.47 | 7.530 | 14 |
| 135 | F 13 | −0.0012 −0.0047 −0.0194 | 0.91 | 4.825 | 14 |
| 136 | F 15 | −0.0108 0.0168 0.0000 | 2.53 | 12.387 | 14 |
| 137 | F 15 | −0.0141 −0.0142 0.0000 | 2.40 | 11.847 | 14 |
| 138 | F 15 | −0.0012 −0.0047 −0.0194 | 2.24 | 10.778 | 14 |
| 139 | F 17 | −0.0108 0.0168 0.0000 | 3.40 | 17.191 | 14 |
| 140 | F 17 | −0.0141 −0.0142 0.0000 | 2.26 | 10.958 | 14 |
| 141 | F 17 | −0.0012 −0.0047 −0.0194 | 0.96 | 4.572 | 14 |
| 142 | F 19 | −0.0108 0.0168 0.0000 | 1.50 | 6.762 | 14 |
| 143 | F 19 | −0.0141 −0.0142 0.0000 | 2.75 | 14.378 | 14 |
| 144 | F 19 | −0.0012 −0.0047 −0.0194 | 3.85 | 19.532 | 14 |
| 145 | F 21 | −0.0108 0.0168 0.0000 | 1.43 | 6.982 | 14 |
| 146 | F 21 | −0.0141 −0.0142 0.0000 | 1.43 | 7.035 | 14 |
| 147 | F 21 | −0.0012 −0.0047 −0.0194 | 4.08 | 20.423 | 14 |
| 148 | F 23 | −0.0108 0.0168 0.0000 | 0.67 | 4.200 | 14 |
| 149 | F 23 | −0.0141 −0.0142 0.0000 | 7.99 | 38.427 | 14 |
| 150 | F 23 | −0.0012 −0.0047 −0.0194 | 0.76 | 4.205 | 14 |
| 151 | F 25 | −0.0108 0.0168 0.0000 | 1.04 | 4.158 | 14 |
| 152 | F 25 | −0.0141 −0.0142 0.0000 | 1.06 | 6.143 | 14 |
| 153 | F 25 | −0.0012 −0.0047 −0.0194 | 1.63 | 9.277 | 14 |
| 154 | F 27 | −0.0108 0.0168 0.0000 | 3.47 | 17.396 | 14 |
| 155 | F 27 | −0.0141 −0.0142 0.0000 | 3.15 | 15.799 | 14 |
| 156 | F 27 | −0.0012 −0.0047 −0.0194 | 1.12 | 5.831 | 14 |
| 157 | F 29 | −0.0108 0.0168 0.0000 | 2.95 | 14.107 | 14 |
| 158 | F 29 | −0.0141 −0.0142 0.0000 | 1.66 | 8.497 | 14 |
| 159 | F 29 | −0.0012 −0.0047 −0.0194 | 3.94 | 19.896 | 14 |
| 160 | F 31 | −0.0108 0.0168 0.0000 | 1.96 | 10.225 | 14 |
| 161 | F 31 | −0.0141 −0.0142 0.0000 | 2.68 | 12.608 | 14 |
| 162 | F 31 | −0.0012 −0.0047 −0.0194 | 2.92 | 11.922 | 14 |
| 163 | F 33 | −0.0108 0.0168 0.0000 | 0.95 | 4.564 | 14 |
| 164 | F 33 | −0.0141 −0.0142 0.0000 | 4.22 | 22.585 | 14 |
| 165 | F 33 | −0.0012 −0.0047 −0.0194 | 1.91 | 9.100 | 14 |
| 166 | F 35 | −0.0108 0.0168 0.0000 | 2.02 | 10.104 | 14 |
| 167 | F 35 | −0.0141 −0.0142 0.0000 | 0.82 | 3.829 | 14 |
| 168 | F 35 | −0.0012 −0.0047 −0.0194 | 1.39 | 6.594 | 14 |
| 169 | F 37 | −0.0108 0.0168 0.0000 | 1.94 | 10.580 | 14 |
| 170 | F 37 | −0.0141 −0.0142 0.0000 | 1.88 | 9.304 | 13 |
| 171 | F 37 | −0.0012 −0.0047 −0.0194 | 2.24 | 11.748 | 14 |
| 172 | F 39 | −0.0108 0.0168 0.0000 | 1.92 | 9.643 | 14 |
| 173 | F 39 | −0.0141 −0.0142 0.0000 | 2.39 | 11.294 | 14 |
| 174 | F 39 | −0.0012 −0.0047 −0.0194 | 4.07 | 20.867 | 14 |
| 175 | F 41 | −0.0108 0.0168 0.0000 | 2.25 | 11.276 | 14 |
| 176 | F 41 | −0.0141 −0.0142 0.0000 | 2.97 | 14.904 | 14 |
| 177 | F 41 | −0.0012 −0.0047 −0.0194 | 1.76 | 8.880 | 14 |
| 178 | F 43 | −0.0108 0.0168 0.0000 | 2.97 | 14.658 | 14 |
| 179 | F 43 | −0.0141 −0.0142 0.0000 | 3.25 | 16.154 | 14 |
| 180 | F 43 | −0.0012 −0.0047 −0.0194 | 1.50 | 7.356 | 14 |
| 181 | F 45 | −0.0108 0.0168 0.0000 | 3.52 | 17.626 | 14 |
| 182 | F 45 | −0.0141 −0.0142 0.0000 | 3.37 | 16.721 | 14 |
| 183 | F 45 | −0.0012 −0.0047 −0.0194 | 1.11 | 5.560 | 14 |
| 184 | F 47 | −0.0108 0.0168 0.0000 | 2.60 | 12.793 | 14 |
| 185 | F 47 | −0.0141 −0.0142 0.0000 | 3.19 | 15.721 | 14 |
| 186 | F 47 | −0.0012 −0.0047 −0.0194 | 1.25 | 6.998 | 14 |
| 187 | F 49 | −0.0108 0.0168 0.0000 | 1.98 | 9.926 | 14 |
| 188 | F 49 | −0.0141 −0.0142 0.0000 | 0.91 | 4.715 | 14 |
| 189 | F 49 | −0.0012 −0.0047 −0.0194 | 1.31 | 7.190 | 14 |
| 190 | F 51 | −0.0108 0.0168 0.0000 | 1.61 | 8.168 | 14 |
| 191 | F 51 | −0.0141 −0.0142 0.0000 | 1.46 | 7.585 | 14 |
| 192 | F 51 | −0.0012 −0.0047 −0.0194 | 4.08 | 20.526 | 14 |
| 193 | F 53 | −0.0108 0.0168 0.0000 | 0.73 | 3.860 | 14 |
| 194 | F 53 | −0.0141 −0.0142 0.0000 | 1.33 | 6.577 | 14 |
| 195 | F 53 | −0.0012 −0.0047 −0.0194 | 1.08 | 5.412 | 14 |
| 196 | F 55 | −0.0108 0.0168 0.0000 | 1.42 | 6.951 | 14 |
| 197 | F 55 | −0.0141 −0.0142 0.0000 | 2.15 | 11.448 | 14 |
| 198 | F 55 | −0.0012 −0.0047 −0.0194 | 1.60 | 8.767 | 14 |
| 199 | F 57 | −0.0108 0.0168 0.0000 | 1.53 | 7.585 | 14 |
| 200 | F 57 | −0.0141 −0.0142 0.0000 | 1.20 | 6.168 | 14 |
| 201 | F 57 | −0.0012 −0.0047 −0.0194 | 4.72 | 23.112 | 14 |
| 202 | F 59 | −0.0108 0.0168 0.0000 | 7.27 | 33.802 | 14 |
| 203 | F 59 | −0.0141 −0.0142 0.0000 | 1.56 | 8.306 | 14 |
| 204 | F 59 | −0.0012 −0.0047 −0.0194 | 1.42 | 7.375 | 14 |
| 205 | Si 61 | −0.0108 0.0168 0.0000 | 7.61 | 37.873 | 14 |
| 206 | Si 61 | −0.0141 −0.0142 0.0000 | 7.56 | 37.859 | 14 |
| 207 | Si 61 | −0.0012 −0.0047 −0.0194 | 8.12 | 41.112 | 14 |
| 208 | Si 63 | −0.0108 0.0168 0.0000 | 7.59 | 37.825 | 14 |
| 209 | Si 63 | −0.0141 −0.0142 0.0000 | 7.49 | 37.432 | 14 |
| 210 | Si 63 | −0.0012 −0.0047 −0.0194 | 8.20 | 40.560 | 14 |
| 211 | Si 65 | −0.0108 0.0168 0.0000 | 10.67 | 55.939 | 14 |
| 212 | Si 65 | −0.0141 −0.0142 0.0000 | 12.05 | 60.583 | 14 |
| 213 | Si 65 | −0.0012 −0.0047 −0.0194 | 10.71 | 55.153 | 14 |
| 214 | Se 67 | −0.0108 0.0168 0.0000 | 7.34 | 37.404 | 14 |
| 215 | Se 67 | −0.0141 −0.0142 0.0000 | 7.09 | 34.037 | 14 |
| 216 | Se 67 | −0.0012 −0.0047 −0.0194 | 7.19 | 35.568 | 14 |
| 217 | Se 69 | −0.0108 0.0168 0.0000 | 6.92 | 32.968 | 14 |
| 218 | Se 69 | −0.0141 −0.0142 0.0000 | 7.29 | 34.948 | 14 |
| 219 | Se 69 | −0.0012 −0.0047 −0.0194 | 7.42 | 36.730 | 14 |
| 220 | Se 71 | −0.0108 0.0168 0.0000 | 7.39 | 36.721 | 14 |
| 221 | Se 71 | −0.0141 −0.0142 0.0000 | 7.05 | 36.483 | 14 |
| 222 | Se 71 | −0.0012 −0.0047 −0.0194 | 6.61 | 34.739 | 14 |
| 223 | Y 73 | −0.0108 0.0168 0.0000 | 4.12 | 19.963 | 14 |
| 224 | Y 73 | −0.0141 −0.0142 0.0000 | 2.79 | 14.063 | 14 |
| 225 | Y 73 | −0.0012 −0.0047 −0.0194 | 3.06 | 15.778 | 14 |
| 226 | Y 75 | −0.0108 0.0168 0.0000 | 3.42 | 17.481 | 14 |
| 227 | Y 75 | −0.0141 −0.0142 0.0000 | 2.87 | 14.455 | 14 |
| 228 | Y 75 | −0.0012 −0.0047 −0.0194 | 2.61 | 12.540 | 14 |

## The run that the report quotes

```
DAV:   8    -0.614596754213E+03    0.31308E-04   -0.49688E-04  8310   0.909E-02    0.383E-02
DAV:   9    -0.614596719058E+03    0.35155E-04   -0.50926E-05  8025   0.479E-02    0.243E-02
DAV:  10    -0.614596755748E+03   -0.36690E-04   -0.54518E-05  8040   0.389E-02    0.122E-02
DAV:  11    -0.614596782094E+03   -0.26346E-04   -0.36740E-05  8385   0.247E-02    0.386E-03
DAV:  12    -0.614596791117E+03   -0.90223E-05   -0.12289E-06  4215   0.592E-03    0.215E-03
DAV:  13    -0.614596796940E+03   -0.58234E-05   -0.89607E-07  3945   0.379E-03    0.798E-04
DAV:  14    -0.614596796713E+03    0.22705E-06   -0.36769E-07  4065   0.393E-03
   1 F= -.61459680E+03 E0= -.61459680E+03  d E =-.312505E-15
```

```
  FREE ENERGIE OF THE ION-ELECTRON SYSTEM (eV)
  ---------------------------------------------------
  free  energy   TOTEN  =      -614.59679671 eV

  energy  without entropy=     -614.59679671  energy(sigma->0) =     -614.59679671
 POSITION                                       TOTAL-FORCE (eV/Angst)
 -----------------------------------------------------------------------------------
      7.58620     -2.45781      2.30997        -0.002452     -0.000895      0.007472
      8.88393      5.05918      2.31227        -0.003520     -0.001109      0.004351
      4.39678      0.86144      3.19875         0.000604      0.001996      0.001699
     10.52592      0.84512      3.19191        -0.005411      0.001872     -0.001774
      4.84968      2.52282      0.53724        -0.005567      0.006995     -0.001453
      3.55194     -4.99417      0.53494        -0.007228      0.007183     -0.001725
      5.07107      4.86214      3.99058         0.001566      0.001012      0.000738
      3.77333     -2.65485      3.98827         0.004244     -0.000492      0.000588
      7.61323      0.15218      6.68271         0.192759     -0.016520     -0.529162
      1.48409      0.16849      6.68955        -0.011286      0.007466      0.019845
      7.83964     -2.28058      5.14858        -0.001107      0.006418     -0.000236
      9.13738      5.23640      5.15088         0.000819     -0.000975     -0.004897
     10.41690     -0.64756      0.74695        -0.005313      0.004161     -0.001226
      4.28776     -0.63124      0.75379        -0.011222      0.007630      0.001952
      6.28567      4.96345      5.94814         0.000136      0.000266      0.003427
      4.98793     -2.55353      5.94584         0.007204      0.001465      0.005856
      2.44351      3.61057      8.43148        -0.006460     -0.000042      0.002568
      8.57265      3.59425      8.42464         0.002529     -0.000338      0.002318
      7.31126      7.89654     10.99793        -0.000698     -0.008446      0.000918
      6.01352      0.37956     10.99563         0.002583      0.004455      0.022667
      0.29755      0.48128      1.96775        -0.000087     -0.000942      0.000666
      6.42669      0.46497      1.96090         0.001739      0.004251      0.010576
      7.15654      6.61869      8.20950         0.004373      0.010824     -0.004640
      5.85880     -0.89830      8.20720        -0.075497     -0.073926     -0.063141
      9.71446      1.61717      7.41149        -0.006679     -0.018373     -0.016246
      3.58531      1.63349      7.41834        -0.001863     -0.014371     -0.006707
      7.15937      6.58340      3.81691        -0.002754     -0.001952      0.000363
      5.86163     -0.93359      3.81460        -0.000317      0.001865      0.005333
      8.09470     -0.11998      9.18391        -0.297979      0.059012     -0.348808
      9.39243      7.39700      9.18621         0.003186     -0.001046      0.000639
      9.95467      2.03428      9.83301         0.002900      0.009381      0.008093
      3.82553      2.05060      9.83985        -0.002394      0.006541      0.010036
      7.34068     -4.56749      0.95109        -0.008097     -0.012174      0.010127
      8.63842      2.94950      0.95340        -0.011379     -0.012966      0.007614
      6.47213     -4.65887      5.60518         0.002825      0.002436      0.002144
      7.76987      2.85812      5.60748         0.002142     -0.009311      0.006237
      8.78748     -2.75577      0.15815        -0.002810      0.003927     -0.002957
      2.65834     -2.73945      0.16499        -0.005501      0.005196     -0.006503
      4.24019      4.42407      9.84840         0.003721      0.002141     -0.008440
     10.36933      4.40776      9.84156         0.004823      0.006567     -0.006132
      7.66343      0.59181      4.00999         0.003833     -0.002913      0.012521
      1.53428      0.60813      4.01683         0.001625     -0.001316      0.003903
      4.44804      3.41451      5.75584         0.002307     -0.000297      0.000465
     10.57718      3.39820      5.74900         0.002219     -0.003774      0.000635
      9.65847     -0.75042      5.42839        -0.006542      0.008529      0.005285
      3.52933     -0.73411      5.43524         0.003800      0.002683      0.001860
      6.23842      2.42302      3.31831         0.001216      0.000618      0.004759
      4.94068     -5.09397      3.31601         0.000468      0.002710      0.001359
      2.92564      2.89709      3.50895        -0.003556     -0.001822      0.002086
      9.05478      2.88078      3.50210        -0.004111     -0.004641      0.003308
     11.70925      1.02578      5.16449        -0.004450     -0.002128      0.004301
      5.58011      1.04210      5.17133         0.006478     -0.006126      0.016666
      6.37551      4.77377      1.80547        -0.000119     -0.000146      0.003003
      5.07777     -2.74322      1.80317        -0.003792     -0.005687      0.010911
      0.75226      2.66315     10.93759        -0.004192     -0.004449     -0.005910
      6.88140      2.64683     10.93075        -0.004706     -0.003770      0.001806
      4.24814      5.27076      7.22163        -0.007858      0.009379     -0.001047
     10.37728      5.25444      7.21478        -0.000946      0.001739      0.003151
      7.68950      9.11548      8.35328         0.012875     -0.017132      0.000041
      6.39176      1.59849      8.35098         0.078502     -0.209141     -0.092159
      4.63460      5.11285      5.61079         0.016009     -0.020527     -0.005728
      3.33686     -2.40414      5.60849        -0.007398     -0.003931     -0.004331
     12.17413      0.71660      3.55392         0.004277      0.000158     -0.002755
      6.04499      0.73292      3.56076        -0.007110     -0.000283     -0.033245
      6.98904      0.16050      8.10614         0.083283      0.255148      1.056920
      8.28798      7.68221      8.12784        -0.009371      0.017828     -0.010328
      7.10193      6.17227      0.53769         0.008458      0.010365     -0.002144
      5.80419     -1.34471      0.53539         0.009152     -0.006244     -0.046019
      3.96344      3.68471      1.48838         0.025633      0.001329     -0.014376
     10.09258      3.66839      1.48154         0.035852      0.002012     -0.006853
      4.07542      3.21461      8.62403         0.005156     -0.015476      0.003186
     10.20456      3.19829      8.61719        -0.018716     -0.015266      0.002067
      3.25220      1.50009      5.20148        -0.009270      0.000808     -0.003392
      9.38134      1.48378      5.19463         0.036159      0.022388     -0.024704
      6.10292     -3.19115      3.96134        -0.006400     -0.006944     -0.012919
      7.40066      4.32583      3.96364        -0.001298      0.007140     -0.004501
 -----------------------------------------------------------------------------------
    total drift:                                0.010174     -0.005022     -0.011408
```

## Frequencies at the wave vectors that the supercell holds, in THz

(0.500, 0.500, 0.000): 0.76 0.98 1.08 1.24 1.38 1.48 1.63 1.71 1.85 1.92 2.04 2.28 2.31 2.41 2.50 2.72 2.83 2.96 3.10 3.16 3.23 3.35 3.47 3.55 3.71 3.82 3.91 3.97 4.14 4.18 4.37 4.40 4.70 4.81 4.92 5.09 5.37 5.64 5.77 6.05 6.11 6.21 6.35 6.83 6.90 7.21 7.40 7.75 7.94 8.00 8.13 8.13 8.30 8.41 8.53 8.60 8.76 8.95 9.20 9.58 9.73 9.78 9.86 10.03 10.30 10.38 10.55 10.80 11.14 11.18 11.30 11.40 11.54 11.62 11.74 11.88 11.94 12.02 12.06 12.18 12.88 13.01 13.61 14.11 14.25 14.41 14.63 14.82 14.97 15.11 15.22 15.46 15.71 18.60 19.12 19.93 20.08 20.35 20.38 20.55 21.07 21.17 21.40 21.73 22.16 22.41 22.83 23.07 23.57 23.95 24.20 29.17 30.26 31.18

Further known sources of error: the phonons' missing dipole–dipole term.
